# HSE06 in a strained film for S7: TiXeO3

Its self-consistent runs. A gap that is reported also takes in k-points off these meshes
| Program | Functional | Cutoff (eV) | Cell | Å³/atom | k-points | Energy (eV) | Band edges on its mesh (eV) | Pressure (GPa) | Largest force (eV/Å) |
| --- | --- | --- | --- | --- | --- | --- | --- | --- | --- |
| Our DFT code | r2scan+rvv10 (spin) | 500 | Ti12Xe12O36 | 22.858 | 20 | −115464.66139 | 1.3478 3.5869 | 0.008 | 0.0014 |
| Our DFT code | r2scan+rvv10 (spin) | 500 | Ti12Xe12O36 | 23.088 | 20 | −115464.62605 | 1.2562 3.4652 | −0.362 | 0.0011 |
| Our DFT code | r2scan+rvv10 (spin) | 500 | Ti12Xe12O36 | 23.088 | 20 | −115464.61683 | 1.2522 3.4889 | −0.474 | 0.0041 |
| Our DFT code | r2scan+rvv10 (spin) | 500 | Ti12Xe12O36 | 23.088 | 20 | −115464.61683 | 1.2525 3.4889 | −0.474 | 0.0011 |
| Our DFT code | r2scan+rvv10 (spin) | 500 | Ti12Xe12O36 | 23.088 | 20 | −115464.65337 | 1.2613 3.4972 | −0.045 | 0.0011 |
| Our DFT code | r2scan+rvv10 (spin) | 500 | Ti12Xe12O36 | 22.858 | 20 | −115464.66207 | 1.3479 3.5869 | 0.005 | 0.0077 |
| Our DFT code | r2scan+rvv10 (spin) | 500 | Ti12Xe12O36 | 22.858 | 20 | −115464.66207 | 1.3477 3.5869 | 0.005 | 0.0020 |
| Our DFT code | r2scan+rvv10 (spin) | 500 | Ti12Xe12O36 | 22.858 | 20 | −115464.65554 | 1.3529 3.5867 | 0.011 | 0.0076 |
| Our DFT code | r2scan+rvv10 (spin) | 500 | Ti12Xe12O36 | 22.858 | 20 | −115464.65555 | 1.3524 3.5867 | 0.010 | 0.0020 |
| Our DFT code | r2scan+rvv10 (spin) | 500 | Ti12Xe12O36 | 22.858 | 20 | −115464.63415 | 1.3497 3.5776 | 0.003 | 0.0075 |
| Our DFT code | r2scan+rvv10 (spin) | 500 | Ti12Xe12O36 | 22.858 | 20 | −115464.63415 | 1.3500 3.5776 | 0.004 | 0.0020 |
| Our DFT code | r2scan+rvv10 (spin) | 500 | Ti12Xe12O36 | 22.721 | 20 | −115464.63023 | 1.4074 3.6358 | 0.422 | 0.0012 |
| Our DFT code | r2scan+rvv10 (spin) | 500 | Ti12Xe12O36 | 22.996 | 20 | −115464.63976 | 1.2892 3.5121 | −0.399 | 0.0011 |
